# The study of a defect in HSE06 for S134: LiPa2Cr6CuO24

Its self-consistent runs, the preliminary ones and those for corrections included. Energies and band edges depend on the cutoff and k-points, and different programs and functionals share no zero. A gap that is reported also takes in k-points off these meshes
| Program | Functional | Cutoff (eV) | Cell | Å³/atom | k-points | Energy (eV) | Band edges on its mesh (eV) | Pressure (GPa) | Largest force (eV/Å) |
| --- | --- | --- | --- | --- | --- | --- | --- | --- | --- |
| Our DFT code | r2scan+rvv10 | 500 | Li1Cu1Cr6Pa2O24 | 13.186 | 14 | −68084.57163 | 6.1695 6.8766 | −0.114 | 0.0645 |
| Our DFT code | r2scan+rvv10 | 500 | Li1Cu1Cr6Pa2O24 | 13.194 | 23 | −68084.57352 | 6.1719 6.8744 | 0.001 | 0.0071 |
| Our DFT code | r2scan+rvv10 | 500 | Li1Cu1Cr6Pa2O24 | 13.194 | 52 | −68084.57356 | 6.1796 6.8694 | 0.001 | 0.0071 |
| Our DFT code | r2scan+rvv10 | 500 | Li1Cu1Cr6Pa2O24 | 13.194 | 50 | −68084.57362 | 6.1710 6.8694 | 0.001 | 0.0071 |
| Our DFT code | r2scan (the frozen core as stored) | 500 | Li1Cu1Cr6Pa2O24 | 13.194 | 14 | −68104.86591 | 6.1786 6.8822 | 1.003 | 0.0647 |
| Our DFT code | r2scan (the frozen core as stored) | 500 | Li1Cu1Cr6Pa2O24 | 13.194 | 50 | −68104.86599 | 6.1819 6.8819 | 1.003 | 0.0647 |
| Our DFT code | r2scan (the frozen core as stored) | 500 | Li1Cu1Cr6Pa2O24 | 13.194 | 50 | −68104.86599 | 6.1819 6.8819 |  |  |
| Our DFT code | hse06 (the frozen core as stored) | 500 | Li1Cu1Cr6Pa2O24 | 13.194 | 10 | −68000.86735 | 5.8408 7.2491 |  |  |
| Our DFT code | r2scan (the frozen core as stored) | 500 | Li1Cu1Cr6Pa2O24 | 13.194 | 23 | −68104.86589 | 6.1828 6.8872 | 1.004 | 0.0647 |
| VASP | r2scan | 420 | Li1Cu1Cr6Pa2O24 | 13.194 | 23 | −475.36377 |  | −1.586 | 0.2075 |
| VASP | r2scan+rvv10 | 420 | Li1Cu1Cr6Pa2O24 | 13.194 | 23 | −467.40699 |  | −2.562 | 0.2610 |
| Our DFT code | r2scan | 500 | Li1Cu1Cr6Pa2O24 | 13.194 | 14 | −68104.83245 | 6.1790 6.8819 | 1.029 | 0.0580 |
| Our DFT code | r2scan | 500 | Li1Cu1Cr6Pa2O24 | 13.194 | 50 | −68104.83253 | 6.1823 6.8814 | 1.029 | 0.0580 |
| Our DFT code | r2scan | 500 | Li1Cu1Cr6Pa2O24 | 13.194 | 31 | −68104.83243 | 6.1755 6.8869 |  |  |
| Our DFT code | r2scan | 500 | Li1Cu1Cr6Pa2O24 | 13.194 | 50 | −68104.83253 | 6.1823 6.8814 |  |  |

Its other runs
| Program | Run | Functional | Cutoff or basis | Atoms | k-mesh | Charge | Energy (eV) | Levels round the gap (eV) |
| --- | --- | --- | --- | --- | --- | --- | --- | --- |
| VASP | supercell | pbesol | 300 eV | 68 | one point |  | −557.34387 | 3.216 3.315 3.992 4.082 |
| VASP | supercell | pbesol | 300 eV | 67 | one point | -1 | −548.29962 | 2.660 3.080 3.808 3.880 |
| VASP | supercell | pbesol | 300 eV | 67 | one point | +1 | −553.58324 | 1.805 1.861 2.349 3.699 |
| VASP | supercell | pbesol | 300 eV | 67 | one point | +1 | −553.58168 | 1.807 1.865 2.343 3.696 |
| VASP | supercell | pbesol | 300 eV | 67 | one point | +1 | −552.66443 | 2.646 3.113 3.469 3.790 |
| VASP | supercell | pbesol | 300 eV | 67 | one point |  | −551.29466 | 1.845 2.210 3.741 3.807; 1.845 2.027 2.871 3.765 |
| VASP | supercell | pbesol | 300 eV | 67 | one point |  | −551.29446 | 1.845 2.225 3.746 3.811; 1.842 2.015 2.887 3.769 |
| VASP | supercell | pbesol | 300 eV | 67 | one point |  | −551.29300 | 1.855 2.209 3.743 3.808; 1.845 2.046 2.872 3.766 |
| VASP | supercell | r2scan+rvv10 | 420 eV | 68 | one point |  | −934.83475 | 2.873 2.962 3.700 3.774 |
| VASP | supercell | r2scan+rvv10 | 420 eV | 67 | one point | -1 | −919.84119 | 2.240 2.729 3.514 3.575 |
| VASP | supercell | r2scan+rvv10 | 420 eV | 67 | one point | +1 | −923.11508 | 2.223 2.759 3.203 3.490 |
| VASP | supercell distorted for a carrier | pbesol | 300 eV | 67 | one point | -1 | −548.21487 | 2.661 3.281 3.795 3.855 |
| VASP | supercell distorted for a carrier | pbesol | 300 eV | 67 | one point | -1 | −548.20100 | 2.640 3.300 3.794 3.855 |
| VASP | supercell distorted for a carrier | pbesol | 300 eV | 67 | one point | -1 | −548.21274 | 2.649 3.285 3.799 3.856 |
| VASP | supercell distorted for a carrier | pbesol | 300 eV | 67 | one point | -1 | −548.18161 | 2.588 3.319 3.799 3.855 |
| VASP | supercell distorted for a carrier | pbesol | 300 eV | 67 | one point | -1 | −548.19798 | 2.599 3.299 3.800 3.860 |
| VASP | supercell distorted for a carrier | r2scan+rvv10 | 420 eV | 67 | one point | -1 | −919.72526 | 2.236 2.990 3.499 3.543 |
| VASP | supercell | pbesol | 300 eV | 67 | one point | -1 | −548.30107 | 2.633 3.094 3.810 3.881 |
| VASP | supercell | pbesol | 300 eV | 68 | one point |  | −557.33557 | 3.212 3.308 3.993 4.081 |
| VASP | supercell | hse06 | 420 eV | 67 | one point | -1 | −664.95651 | 1.559 2.444 3.942 4.025 |
| VASP | supercell | hse06 | 420 eV | 68 | one point |  | −672.52444 | 2.592 2.654 4.104 4.207 |
| VASP | supercell | hse06 | 420 eV | 67 | one point |  | −668.35687 | 0.502 0.541 3.922 3.977; 0.492 0.542 3.623 3.953 |
